# Phonons of CsHgCl3 in DFT: Cs6SrCaEuHg2PbCl18

Calculated with VASP (r²SCAN+rVV10) and phonopy.

## The displacements

| Run | Atom | Displacement (Å) | Energy above the undisplaced cell (meV) | Restoring force over displacement (eV/Å²) | Electronic steps |
| --- | --- | --- | --- | --- | --- |
| 1 | Cl 1 | 0.0000 0.0000 −0.0200 | 0.34 | 2.505 | 10 |
| 2 | Cl 1 | 0.0100 −0.0173 0.0000 | 1.16 | 4.345 | 10 |
| 3 | Cl 1 | −0.0100 −0.0173 0.0000 | 0.34 | 1.719 | 10 |
| 4 | Cl 4 | 0.0000 0.0000 −0.0200 | 0.32 | 2.505 | 10 |
| 5 | Cl 4 | 0.0100 −0.0173 0.0000 | 0.29 | 1.703 | 10 |
| 6 | Cl 4 | −0.0100 −0.0173 0.0000 | 1.05 | 4.125 | 10 |
| 7 | Cl 7 | 0.0000 0.0000 −0.0200 | 0.66 | 2.451 | 10 |
| 8 | Cl 7 | 0.0100 −0.0173 0.0000 | 0.34 | 1.609 | 10 |
| 9 | Cl 7 | −0.0100 −0.0173 0.0000 | 0.66 | 1.796 | 10 |
| 10 | Cl 10 | 0.0000 0.0000 −0.0200 | 0.89 | 3.796 | 10 |
| 11 | Cl 10 | 0.0100 −0.0173 0.0000 | 0.18 | 1.818 | 10 |
| 12 | Cl 10 | −0.0100 −0.0173 0.0000 | 0.70 | 5.609 | 10 |
| 13 | Cl 13 | 0.0000 0.0000 −0.0200 | 0.79 | 3.841 | 10 |
| 14 | Cl 13 | 0.0100 −0.0173 0.0000 | 0.89 | 2.934 | 10 |
| 15 | Cl 13 | −0.0100 −0.0173 0.0000 | 1.71 | 5.832 | 10 |
| 16 | Cl 16 | 0.0000 0.0000 −0.0200 | 0.88 | 3.980 | 10 |
| 17 | Cl 16 | 0.0100 −0.0173 0.0000 | 0.23 | 2.209 | 10 |
| 18 | Cl 16 | −0.0100 −0.0173 0.0000 | 0.82 | 5.757 | 10 |
| 19 | Cl 19 | 0.0000 0.0000 −0.0200 | 0.70 | 2.877 | 10 |
| 20 | Cl 19 | 0.0100 −0.0173 0.0000 | 0.42 | 2.206 | 10 |
| 21 | Cl 19 | −0.0100 −0.0173 0.0000 | 0.95 | 6.359 | 10 |
| 22 | Cl 22 | 0.0000 0.0000 −0.0200 | 0.63 | 4.335 | 10 |
| 23 | Cl 22 | 0.0100 −0.0173 0.0000 | 0.51 | 1.766 | 10 |
| 24 | Cl 22 | −0.0100 −0.0173 0.0000 | 1.38 | 5.419 | 10 |
| 25 | Cl 25 | 0.0000 0.0000 −0.0200 | 0.69 | 2.813 | 10 |
| 26 | Cl 25 | 0.0100 −0.0173 0.0000 | 1.25 | 6.793 | 10 |
| 27 | Cl 25 | −0.0100 −0.0173 0.0000 | 0.45 | 2.429 | 10 |
| 28 | Cs 28 | 0.0000 0.0000 −0.0200 | 0.32 | 1.236 | 10 |
| 29 | Cs 28 | 0.0100 −0.0173 0.0000 | 0.23 | 0.900 | 10 |
| 30 | Cs 28 | −0.0100 −0.0173 0.0000 | 0.25 | 1.187 | 10 |
| 31 | Cs 31 | 0.0000 0.0000 −0.0200 | 0.18 | 1.067 | 10 |
| 32 | Cs 31 | 0.0100 −0.0173 0.0000 | 0.14 | 0.879 | 10 |
| 33 | Cs 31 | −0.0100 −0.0173 0.0000 | 0.16 | 0.970 | 10 |
| 34 | Cs 34 | 0.0000 0.0000 −0.0200 | 0.31 | 1.000 | 10 |
| 35 | Cs 34 | 0.0100 −0.0173 0.0000 | 0.18 | 0.859 | 10 |
| 36 | Cs 34 | −0.0100 −0.0173 0.0000 | 0.22 | 1.204 | 10 |
| 37 | Hg 37 | 0.0000 0.0000 −0.0200 | 1.69 | 7.831 | 10 |
| 38 | Hg 37 | 0.0100 −0.0173 0.0000 | 1.01 | 5.134 | 10 |
| 39 | Hg 37 | −0.0100 −0.0173 0.0000 | 2.34 | 10.819 | 10 |
| 40 | Hg 40 | 0.0000 0.0000 −0.0200 | 0.95 | 6.354 | 10 |
| 41 | Hg 40 | 0.0100 −0.0173 0.0000 | 1.04 | 5.597 | 10 |
| 42 | Hg 40 | −0.0100 −0.0173 0.0000 | 2.31 | 11.822 | 10 |
| 43 | Hg 43 | 0.0000 0.0000 −0.0200 | 1.59 | 7.232 | 10 |
| 44 | Hg 43 | 0.0100 −0.0173 0.0000 | 1.33 | 5.568 | 10 |
| 45 | Hg 43 | −0.0100 −0.0173 0.0000 | 1.02 | 4.708 | 10 |
| 46 | Cl 1 | 0.0000 0.0000 0.0200 | 0.69 | 2.525 | 10 |
| 47 | Cl 1 | −0.0100 0.0173 0.0000 | 0.60 | 4.338 | 10 |
| 48 | Cl 1 | 0.0100 0.0173 0.0000 | 0.37 | 1.743 | 10 |
| 49 | Cl 4 | 0.0000 0.0000 0.0200 | 0.70 | 2.473 | 10 |
| 50 | Cl 4 | −0.0100 0.0173 0.0000 | 0.41 | 1.699 | 10 |
| 51 | Cl 4 | 0.0100 0.0173 0.0000 | 0.63 | 4.164 | 10 |
| 52 | Cl 7 | 0.0000 0.0000 0.0200 | 0.32 | 2.356 | 10 |
| 53 | Cl 7 | −0.0100 0.0173 0.0000 | 0.33 | 1.626 | 10 |
| 54 | Cl 7 | 0.0100 0.0173 0.0000 | 0.09 | 1.816 | 10 |
| 55 | Cl 10 | 0.0000 0.0000 0.0200 | 0.63 | 3.668 | 10 |
| 56 | Cl 10 | −0.0100 0.0173 0.0000 | 0.58 | 1.830 | 10 |
| 57 | Cl 10 | 0.0100 0.0173 0.0000 | 1.64 | 5.923 | 10 |
| 58 | Cl 13 | 0.0000 0.0000 0.0200 | 0.76 | 3.839 | 10 |
| 59 | Cl 13 | −0.0100 0.0173 0.0000 | 0.30 | 2.924 | 10 |
| 60 | Cl 13 | 0.0100 0.0173 0.0000 | 0.59 | 5.551 | 10 |
| 61 | Cl 16 | 0.0000 0.0000 0.0200 | 0.71 | 3.868 | 10 |
| 62 | Cl 16 | −0.0100 0.0173 0.0000 | 0.68 | 2.196 | 10 |
| 63 | Cl 16 | 0.0100 0.0173 0.0000 | 1.55 | 6.009 | 10 |
| 64 | Cl 19 | 0.0000 0.0000 0.0200 | 0.45 | 2.777 | 10 |
| 65 | Cl 19 | −0.0100 0.0173 0.0000 | 0.49 | 2.222 | 10 |
| 66 | Cl 19 | 0.0100 0.0173 0.0000 | 1.70 | 6.793 | 10 |
| 67 | Cl 22 | 0.0000 0.0000 0.0200 | 1.16 | 4.465 | 10 |
| 68 | Cl 22 | −0.0100 0.0173 0.0000 | 0.23 | 1.799 | 10 |
| 69 | Cl 22 | 0.0100 0.0173 0.0000 | 0.77 | 5.222 | 10 |
| 70 | Cl 25 | 0.0000 0.0000 0.0200 | 0.44 | 2.735 | 10 |
| 71 | Cl 25 | −0.0100 0.0173 0.0000 | 1.59 | 7.278 | 10 |
| 72 | Cl 25 | 0.0100 0.0173 0.0000 | 0.55 | 2.454 | 10 |
| 73 | Cs 28 | 0.0000 0.0000 0.0200 | 0.20 | 1.218 | 10 |
| 74 | Cs 28 | −0.0100 0.0173 0.0000 | 0.16 | 0.903 | 10 |
| 75 | Cs 28 | 0.0100 0.0173 0.0000 | 0.24 | 1.182 | 10 |
| 76 | Cs 31 | 0.0000 0.0000 0.0200 | 0.27 | 1.057 | 10 |
| 77 | Cs 31 | −0.0100 0.0173 0.0000 | 0.23 | 0.844 | 10 |
| 78 | Cs 31 | 0.0100 0.0173 0.0000 | 0.24 | 0.938 | 10 |
| 79 | Cs 34 | 0.0000 0.0000 0.0200 | 0.11 | 0.986 | 10 |
| 80 | Cs 34 | −0.0100 0.0173 0.0000 | 0.19 | 0.861 | 10 |
| 81 | Cs 34 | 0.0100 0.0173 0.0000 | 0.28 | 1.181 | 10 |
| 82 | Hg 37 | 0.0000 0.0000 0.0200 | 1.49 | 7.918 | 10 |
| 83 | Hg 37 | −0.0100 0.0173 0.0000 | 1.06 | 5.084 | 10 |
| 84 | Hg 37 | 0.0100 0.0173 0.0000 | 2.00 | 10.701 | 10 |
| 85 | Hg 40 | 0.0000 0.0000 0.0200 | 1.67 | 6.640 | 10 |
| 86 | Hg 40 | −0.0100 0.0173 0.0000 | 1.22 | 5.552 | 10 |
| 87 | Hg 40 | 0.0100 0.0173 0.0000 | 2.47 | 11.954 | 10 |
| 88 | Hg 43 | 0.0000 0.0000 0.0200 | 1.32 | 7.153 | 10 |
| 89 | Hg 43 | −0.0100 0.0173 0.0000 | 0.94 | 5.597 | 10 |
| 90 | Hg 43 | 0.0100 0.0173 0.0000 | 0.92 | 4.760 | 10 |

## The run that the report quotes

```
DAV:   4    -0.896287773778E+03   -0.10678E-02   -0.99095E-03  6712   0.446E-01    0.636E-01
DAV:   5    -0.896288194506E+03   -0.42073E-03   -0.17391E-03  6204   0.105E-01    0.132E-01
DAV:   6    -0.896288177262E+03    0.17244E-04   -0.26444E-04  6424   0.112E-01    0.486E-02
DAV:   7    -0.896288216688E+03   -0.39426E-04   -0.70678E-05  5940   0.223E-02    0.443E-02
DAV:   8    -0.896288227164E+03   -0.10477E-04   -0.68983E-06  4088   0.995E-03    0.199E-02
DAV:   9    -0.896288224697E+03    0.24673E-05   -0.27795E-06  3248   0.518E-03    0.682E-03
DAV:  10    -0.896288224553E+03    0.14369E-06   -0.96186E-07  2936   0.487E-03
   1 F= -.89628822E+03 E0= -.89628822E+03  d E =-.641238E-44
```

```
  FREE ENERGIE OF THE ION-ELECTRON SYSTEM (eV)
  ---------------------------------------------------
  free  energy   TOTEN  =      -896.28822455 eV

  energy  without entropy=     -896.28822455  energy(sigma->0) =     -896.28822455
 POSITION                                       TOTAL-FORCE (eV/Angst)
 -----------------------------------------------------------------------------------
     -3.23927    -12.02939     -7.53040        -0.016020      0.007578     -0.007885
     -1.13111    -19.59910     -1.33391        -0.001070     -0.017163     -0.008221
      4.37037    -13.98853     -4.43215         0.015886      0.008203     -0.008184
     -3.34741    -15.90934     -7.65854         0.011889      0.001380     -0.008395
      2.28310    -17.75277     -1.46205        -0.009369      0.009286     -0.009205
      1.06430    -11.95490     -4.56030        -0.006588     -0.007937     -0.002513
     -2.28476     -9.85738     -4.34792         0.021074      0.007089      0.014010
      3.09487     -8.45421     -7.44617        -0.015560      0.008705      0.009467
     -0.81013     -4.49690     -1.24968         0.000906     -0.018139      0.008489
     -5.52511    -11.66265     -4.55042        -0.014863     -0.020052      0.007144
     -0.30579    -21.76207     -7.64866         0.021600     -0.001098      0.006476
      5.83090    -12.19230     -1.45217        -0.010914      0.020863      0.007006
     -3.72086     -8.35037     -7.50460         0.012572      0.027049     -0.001511
      2.50781    -10.45143     -1.30810        -0.026354     -0.001590      0.000748
      1.21305     -4.00671     -4.40635         0.015369     -0.025547     -0.000066
     -0.89340    -11.77609     -1.39026         0.038397      0.070396     -0.074411
     -2.52341    -17.69417     -4.48851         0.013197      0.000693      0.003601
      3.41680    -16.14676     -7.58675        -0.010576      0.013117      0.004084
      1.05235    -15.70178     -4.84053        -0.015727     -0.013973      0.006375
     -0.95582    -15.86899     -1.74229        -0.002005      0.016701      0.005125
     -0.09654    -14.04625     -7.93877         0.018161     -0.009880      0.006932
      3.18710    -12.46443     -7.65114         0.010063      0.013883     -0.015374
      0.78044    -19.33640     -4.55289         0.005792     -0.012313     -0.012100
     -3.96754    -13.81619     -1.45464        -0.017206     -0.001279     -0.013308
     -1.06213     -8.18878     -0.86141         0.004916     -0.004994      0.008138
      0.02362     -6.39003     -7.05790        -0.005443     -0.002525      0.008583
      1.03851     -8.22970     -3.95966         0.061719      0.110457     -0.049579
     -0.04038    -10.21737     -7.43687        -0.003860     -0.003546      0.001869
      2.28444     -6.33054     -1.24037         0.002260      0.002153      0.006202
     -2.24406     -6.26060     -4.33862        -0.002097      0.001762      0.002407
     -2.13008    -13.80724     -4.58949         0.002780      0.001850     -0.000222
     -0.14604    -17.74958     -7.68773         0.003015      0.002138     -0.002161
      2.27610    -14.06018     -1.49125        -0.005131      0.002795     -0.002874
     -4.37090    -10.07020     -1.34975         0.001377     -0.003151      0.003751
      4.32224    -10.15446     -4.44800         0.004722     -0.003698      0.003826
      0.04865     -2.58385     -7.54624        -0.000081      0.003045      0.004906
     -4.39162    -10.11821     -6.01295         0.015255      0.002560      0.008469
      4.37419    -10.14841     -9.11119        -0.003867      0.005497      0.006773
      0.01743     -2.54189     -2.91470        -0.001705     -0.008099      0.004620
     -0.01582    -10.09256     -2.89133        -0.113652     -0.214673      0.099475
      2.18407     -6.37167     -5.98957         0.008965      0.012411     -0.024889
     -2.15826     -6.32695     -9.08783        -0.009141      0.005182     -0.016018
     -2.20554    -13.94291     -9.11155        -0.002212      0.015239      0.002490
      0.00918    -17.74711     -2.91505        -0.001893     -0.007829      0.005906
      2.19635    -13.92700     -6.01330         0.005421      0.007456      0.010047
 -----------------------------------------------------------------------------------
    total drift:                                0.000022      0.000623     -0.001803
```

## Frequencies at the wave vectors that the supercell holds, in THz
